# The study of a defect in HSE06 for F1-1: CsAl3HgH12

Its self-consistent runs, the preliminary ones and those for corrections included. Energies and band edges depend on the cutoff and k-points, and different programs and functionals share no zero. A gap that is reported also takes in k-points off these meshes
| Program | Functional | Cutoff (eV) | Cell | Å³/atom | k-points | Energy (eV) | Band edges on its mesh (eV) | Pressure (GPa) | Largest force (eV/Å) |
| --- | --- | --- | --- | --- | --- | --- | --- | --- | --- |
| Our DFT code | r2scan+rvv10 | 500 | Cs2Hg2Al6H24 | 12.376 | 14 | −42642.21901 | 2.6875 5.7186 | −0.008 | 0.0752 |
| Our DFT code | r2scan+rvv10 | 500 | Cs2Hg2Al6H24 | 12.367 | 14 | −42642.22652 | 2.7399 5.6606 | 0.005 | 0.0084 |
| Our DFT code | r2scan+rvv10 | 500 | Cs2Hg2Al6H24 | 12.367 | 50 | −42642.22717 | 2.7400 5.6519 | 0.003 | 0.0085 |
| Our DFT code | r2scan (the frozen core as stored) | 500 | Cs2Hg2Al6H24 | 12.367 | 14 | −42656.46709 | 2.7450 5.7076 | 0.402 | 0.0770 |
| Our DFT code | r2scan (the frozen core as stored) | 500 | Cs2Hg2Al6H24 | 12.367 | 50 | −42656.46772 | 2.7450 5.6989 | 0.400 | 0.0772 |
| Our DFT code | r2scan (the frozen core as stored) | 500 | Cs2Hg2Al6H24 | 12.367 | 50 | −42656.46772 | 2.7450 5.6989 |  |  |
| Our DFT code | hse06 (the frozen core as stored) | 500 | Cs2Hg2Al6H24 | 12.367 | 14 | −42596.39902 | 2.5505 5.7848 |  |  |
| Our DFT code | r2scan (the frozen core as stored) | 500 | Cs2Hg2Al6H24 | 12.367 | 26 | −42656.46776 | 2.7450 5.7202 | 0.400 | 0.0772 |
| VASP | r2scan | 330 | Cs2Hg2Al6H24 | 12.367 | 26 | −275.68814 |  | −0.758 | 0.0286 |
| VASP | r2scan+rvv10 | 330 | Cs2Hg2Al6H24 | 12.367 | 26 | −272.99437 |  | −1.205 | 0.0477 |
| Our DFT code | r2scan | 500 | Cs2Hg2Al6H24 | 12.367 | 14 | −42656.48897 | 2.7488 5.7119 | 0.489 | 0.0767 |
| Our DFT code | r2scan | 500 | Cs2Hg2Al6H24 | 12.367 | 50 | −42656.48960 | 2.7488 5.7032 | 0.488 | 0.0769 |
| Our DFT code | r2scan | 500 | Cs2Hg2Al6H24 | 12.367 | 14 | −42656.48897 | 2.7488 5.7119 |  |  |
| Our DFT code | r2scan | 500 | Cs2Hg2Al6H24 | 12.367 | 23 | −42656.48953 | 2.7488 5.7235 |  |  |

Its other runs
| Program | Run | Functional | Cutoff or basis | Atoms | k-mesh | Charge | Energy (eV) | Levels round the gap (eV) |
| --- | --- | --- | --- | --- | --- | --- | --- | --- |
| VASP | supercell | pbesol | 300 eV | 68 | one point |  | −215.69290 | 0.119 0.318 3.091 3.504 |
| VASP | supercell | pbesol | 300 eV | 68 | one point | +1 | −214.03014 | −0.043 0.073 2.354 2.984 |
| VASP | supercell | pbesol | 300 eV | 68 | one point | +1 | −214.02437 | −0.021 0.033 2.473 2.756 |
| VASP | supercell | pbesol | 300 eV | 68 | one point | -1 | −211.50526 | −0.023 0.136 2.881 3.283 |
| VASP | supercell | pbesol | 300 eV | 68 | one point | -1 | −211.50309 | −0.024 0.140 2.899 3.299 |
| VASP | supercell | pbesol | 300 eV | 68 | one point | -1 | −211.50427 | −0.017 0.140 2.856 3.238 |
| VASP | supercell | pbesol | 300 eV | 68 | one point | -1 | −211.50490 | −0.023 0.136 2.882 3.284 |
| VASP | supercell | pbesol | 300 eV | 68 | one point | -1 | −211.53435 | −0.021 0.141 2.876 3.285 |
| VASP | supercell | pbesol | 300 eV | 68 | one point | -1 | −211.52581 | −0.022 0.142 2.877 3.263 |
| VASP | supercell | pbesol | 300 eV | 68 | one point |  | −212.24087 | −0.020 1.175 2.736 3.407; −0.031 0.028 1.406 2.814 |
| VASP | supercell | pbesol | 300 eV | 68 | one point |  | −212.36418 | 0.046 1.176 2.981 3.077; −0.025 0.092 1.355 3.068 |
| VASP | supercell | pbesol | 300 eV | 68 | one point |  | −212.24229 | −0.024 1.169 2.748 3.393; −0.035 0.028 1.395 2.826 |
| VASP | supercell | r2scan+rvv10 | 330 eV | 68 | one point |  | −545.80658 | −0.183 0.041 3.359 3.731 |
| VASP | supercell | r2scan+rvv10 | 330 eV | 68 | one point | +1 | −568.21373 | −0.332 −0.171 2.402 3.108 |
| VASP | supercell | r2scan+rvv10 | 330 eV | 68 | one point | -1 | −566.28605 | −0.283 −0.131 3.115 3.482 |
| VASP | supercell | r2scan+rvv10 | 330 eV | 68 | one point |  | −566.67829 | −0.275 0.943 3.042 3.217; −0.301 −0.211 1.333 3.183 |
| VASP | supercell distorted for a carrier | pbesol | 300 eV | 68 | one point | -1 | −211.24530 | −0.011 0.400 2.972 3.336 |
| VASP | supercell distorted for a carrier | pbesol | 300 eV | 68 | one point | -1 | −211.33174 | −0.020 0.409 2.981 3.333 |
| VASP | supercell distorted for a carrier | pbesol | 300 eV | 68 | one point | -1 | −211.29020 | 0.019 0.459 2.975 3.344 |
| VASP | supercell distorted for a carrier | pbesol | 300 eV | 68 | one point | -1 | −211.33751 | 0.132 0.319 2.939 3.286 |
| VASP | supercell distorted for a carrier | pbesol | 300 eV | 68 | one point | -1 | −210.87565 | 0.138 1.295 3.042 3.210 |
| VASP | supercell distorted for a carrier | r2scan+rvv10 | 330 eV | 68 | one point | -1 | −565.52282 | −0.144 1.064 3.229 3.422 |
| VASP | supercell | pbesol | 300 eV | 68 | one point | -1 | −211.53581 | −0.017 0.151 2.874 3.274 |
| VASP | supercell | pbesol | 300 eV | 68 | one point |  | −215.67195 | 0.115 0.332 3.107 3.519 |
| VASP | supercell | hse06 | 330 eV | 68 | one point | +1 | −244.74382 | −0.656 −0.408 2.721 3.382 |
| VASP | supercell | hse06 | 330 eV | 68 | one point |  | −246.78103 | −0.536 −0.150 3.522 3.938 |
| VASP | supercell | hse06 | 330 eV | 68 | one point |  | −242.99471 | −0.555 0.859 3.256 3.425; −0.622 −0.463 1.609 3.419 |
| VASP | supercell | hse06 | 330 eV | 68 | one point | -1 | −242.48657 | −0.538 −0.301 3.288 3.697 |
| VASP | supercell | hse06 | 330 eV | 68 | one point |  | −242.79466 | −0.573 0.304 3.238 3.520; −0.584 −0.464 1.162 3.400 |

Further known sources of error: forms, sites, paths or phases that the search missed.
